# A search for the full decomposition for F2-1: Al2ZnW3O13

Its self-consistent runs, the preliminary ones and those for corrections included. Energies and band edges depend on the cutoff and k-points, and different programs and functionals share no zero
| Program | Functional | Cutoff (eV) | Cell | Å³/atom | k-points | Energy (eV) | Pressure (GPa) | Largest force (eV/Å) |
| --- | --- | --- | --- | --- | --- | --- | --- | --- |
| VASP | r2scan+rvv10 (spin) | 500 | W8O24 | 13.453 | 10 | −637.95511 |  | 0.4422 |
| VASP | r2scan+rvv10 | 600 | W8O24 | 12.776 | 6 | −638.16616 | −0.119 | 0.0266 |
| VASP | r2scan+rvv10 | 600 | W8O24 | 12.776 | 26 | −638.22368 | −0.127 | 0.0668 |
| VASP | r2scan+rvv10 (spin) | 500 | Al4W2O12 | 9.630 | 9 | −254.64002 |  | 0.0987 |
| VASP | r2scan+rvv10 | 600 | Al4W2O12 | 9.557 | 6 | −254.68180 | −0.062 | 0.0104 |
| VASP | r2scan+rvv10 | 600 | Al4W2O12 | 9.557 | 24 | −254.68139 | −0.041 | 0.0110 |
| VASP | r2scan+rvv10 (spin) | 500 | Zn2W2O8 | 10.999 | 15 | −195.58660 |  | 0.2011 |
| VASP | r2scan+rvv10 | 600 | Zn2W2O8 | 10.852 | 14 | −195.61184 | 0.169 | 0.0097 |
| VASP | r2scan+rvv10 | 600 | Zn2W2O8 | 10.852 | 52 | −195.61154 | 0.136 | 0.0105 |
| VASP | r2scan+rvv10 (spin) | 500 | Zn1Al2W1 | 14.565 | 12 | −75.55438 |  | 0.0000 |
| VASP | r2scan+rvv10 | 600 | Zn1Al2W1 | 14.468 | 21 | −75.57502 | 0.086 | 0.0000 |
| VASP | r2scan+rvv10 (spin) | 500 | Zn1Al2W1 | 14.468 | 48 | −75.56704 |  | 0.0000 |
| VASP | r2scan+rvv10 | 500 | Zn1Al2W1 | 14.468 | 48 | −75.56704 |  | 0.0000 |
| VASP | r2scan+rvv10 | 600 | Zn1Al2W1 | 14.468 | 180 | −75.57500 | 0.094 | 0.0000 |
| VASP | r2scan+rvv10 (spin) | 500 | Al2W6 | 15.473 | 8 | −332.73459 |  | 0.0000 |
| VASP | r2scan+rvv10 | 600 | Al2W6 | 15.248 | 8 | −332.81054 | 0.106 | 0.0000 |
| VASP | r2scan+rvv10 (spin) | 500 | Al2W6 | 15.248 | 19 | −332.74365 |  | 0.0000 |
| VASP | r2scan+rvv10 | 500 | Al2W6 | 15.248 | 19 | −332.74365 |  | 0.0000 |
| VASP | r2scan+rvv10 | 600 | Al2W6 | 15.248 | 28 | −332.79920 | 0.133 | 0.0000 |
| VASP | r2scan+rvv10 (spin) | 500 | Al12W4 | 14.983 | 9 | −295.49530 |  | 0.4957 |
| VASP | r2scan+rvv10 | 600 | Al12W4 | 14.870 | 9 | −295.61755 | 0.004 | 0.0400 |
| VASP | r2scan+rvv10 | 600 | Al12W4 | 14.870 | 40 | −295.65735 | 0.031 | 0.0660 |
| VASP | r2scan+rvv10 | 600 | Al12W4 | 14.870 | 60 | −295.65681 | 0.075 | 0.0675 |
